# Powder patterns and thermal motion: MgHg2B12O21, polymorph S8

DFT here is VASP in r²SCAN+rVV10.

The nominal charges in MgHg2B12O21 are Mg +2, Hg +2, B +3 and O -2.

Conventional cell of polymorph S8 at 300 K, from DFT's static cell and the learned potential's expansion by zero-point and thermal motion together
| Space group | a (Å) | b | c | α (°) | β | γ |
| --- | --- | --- | --- | --- | --- | --- |
| P1 | 5.640 | 8.168 | 9.141 | 71.9 | 82.2 | 81.6 |

Its highest X-ray peaks from 2θ = 3.1° to 70°, simulated for a wavelength of 1.5406 Å and lines 0.12° wide, each given by the reflection that adds the most at its top, and how far the learned potential's own cell would shift that
| h k l | d (Å) | 2θ (°) | Peak's height (highest = 100) | Shift in 2θ (°) |
| --- | --- | --- | --- | --- |
| 0 0 1 | 8.646 | 10.22 | 75 | −0.07 |
| 0 1 0 | 7.714 | 11.46 | 100 | −0.04 |
| 0 1 −1 | 5.057 | 17.52 | 70 | −0.17 |
| 1 0 1 | 4.891 | 18.12 | 58 | 0.05 |
| 1 1 0 | 4.764 | 18.61 | 62 | 0.07 |
| −1 1 2 | 3.193 | 27.92 | 57 | −0.01 |

Mean square displacements in S8 at 300 K, in the learned potential (Å²)
| B | O | Mg | Hg |
| --- | --- | --- | --- |
| 0.0103 | 0.0146 | 0.0105 | 0.0129 |

Limits and warnings
Texture, absorption, anomalous scattering and diffuse scattering are left out.
Neutrons are strongly absorbed by natural B and Hg, and that absorption is left out.
With the force constants interpolated between the supercell's own wave vectors, S8 has imaginary modes down to 0.10i THz, which are left out of any sum that meets them. At q = (−1/18, −1/18, −1/18) in the conventional cell's reciprocal axes, interpolation gives 0.10i THz, and a supercell that holds that wave vector gives 0.27 THz. So that mode is an artefact of the interpolation.
For Hg in S8 60% of the rms force isn't harmonic at 600 K, so that element's motion is rough from there.
No separate long-range electric term is added to the phonons, so the splitting of longitudinal from transverse optical modes is missing at Γ and rough near it.
